# The filling of voids for S1: CsRbAgBrF2

Its self-consistent runs, the preliminary ones and those for corrections included. Energies and band edges depend on the cutoff and k-points, and different programs and functionals share no zero
| Program | Functional | Cutoff (eV) | Cell | Å³/atom | k-points | Energy (eV) | Pressure (GPa) | Largest force (eV/Å) |
| --- | --- | --- | --- | --- | --- | --- | --- | --- |
| VASP | r2scan+rvv10 (spin) | 500 | Cs2Rb2Ag2Br2F4 | 24.912 | 10 | −183.99628 |  | 0.0284 |
| VASP | r2scan+rvv10 | 600 | Cs2Rb2Ag2Br2F4 | 24.907 | 6 | −184.02205 | 0.007 | 0.0043 |
| VASP | r2scan+rvv10 (spin) | 500 | Cs2Rb2Ag2Br2F4H4 | 28.622 | 6 | −196.54108 |  | 0.5268 |
| VASP | r2scan+rvv10 | 600 | Cs2Rb2Ag2Br2F4H4 | 23.631 | 5 | −197.10092 | −0.012 | 0.0172 |
| VASP | r2scan+rvv10 | 600 | Cs2Rb2Ag2Br2F4H4 | 23.618 | 5 | −197.09984 | 0.021 | 0.0333 |
| VASP | r2scan+rvv10 (spin) | 500 | Cs2Rb2Ag2Br2F4H4 | 25.536 | 7 | −196.36548 |  | 0.8077 |
| VASP | r2scan+rvv10 | 600 | Cs2Rb2Ag2Br2F4H4 | 21.300 | 6 | −197.00018 | 0.009 | 0.1340 |
| VASP | r2scan+rvv10 | 600 | Cs2Rb2Ag2Br2F4H4 | 21.256 | 7 | −197.01670 | 0.001 | 0.0127 |
| VASP | r2scan+rvv10 (spin) | 500 | Cs2Rb2Ag2Br2F4H4 | 23.618 | 6 | −197.05993 |  | 0.0777 |
| VASP | r2scan+rvv10 | 600 | Cs2Rb2Ag2Br2F4H4 | 23.696 | 6 | −197.10623 | −0.001 | 0.0049 |
| VASP | r2scan+rvv10 | 600 | Cs2Rb2Ag2Br2F4H4 | 23.683 | 18 | −197.10616 | −0.002 | 0.0008 |
| VASP | r2scan+rvv10 (spin) | 500 | H2 | 11.780 | 30 | −6.81535 |  | 0.0908 |
| VASP | r2scan+rvv10 | 600 | H2 | 12.342 | 18 | −6.82594 | −0.005 | 0.0026 |
| VASP | r2scan+rvv10 | 600 | H2 | 92.853 | 18 | −6.81724 | 0.263 | 0.1970 |
| VASP | r2scan+rvv10 | 600 | H2 | 9.955 | 6 | −6.82725 | 0.047 | 0.0260 |
| VASP | r2scan+rvv10 | 600 | H2 | 13.855 | 22 | −6.82533 | 0.001 | 0.0007 |
| VASP | r2scan+rvv10 | 600 | H2 | 12.218 | 18 | −6.82585 | −0.006 | 0.0048 |
| VASP | r2scan+rvv10 | 600 | H2 | 12.218 | 75 | −6.82580 | −0.187 | 0.0045 |
| VASP | r2scan+rvv10 (spin) | 500 | Cs1Br1 | 40.468 | 8 | −43.42845 |  | 0.0000 |
| VASP | r2scan+rvv10 | 600 | Cs1Br1 | 38.699 | 8 | −43.43567 | 0.040 | 0.0000 |
| VASP | r2scan+rvv10 | 600 | Cs1Br1 | 38.699 | 19 | −43.43590 | 0.050 | 0.0000 |
| VASP | r2scan+rvv10 | 600 | Cs2Rb2Ag2Br2F4H4 | 23.683 | 12 | −197.10599 | −0.066 | 0.0065 |
